# Thermodynamic integration for Au: CoRe6Au

Its self-consistent runs, the preliminary ones and those for corrections included. Energies and band edges depend on the cutoff and k-points, and different programs and functionals share no zero
| Program | Functional | Cutoff (eV) | Cell | Å³/atom | k-points | Energy (eV) | Pressure (GPa) | Largest force (eV/Å) |
| --- | --- | --- | --- | --- | --- | --- | --- | --- |
| VASP | r2scan+rvv10 | 600 | Au1 | 17.243 | 104 | −49.42673 | 0.297 | 0.0000 |
| VASP | r2scan+rvv10 | 600 | Au20 | 21.620 | 36 | −979.46409 | −2.165 | 3.6264 |
| VASP | r2scan+rvv10 | 600 | Au21 | 17.397 | 36 | −1036.88341 | 2.407 | 1.3003 |
| VASP | r2scan+rvv10 | 600 | Au22 | 20.057 | 36 | −1078.31464 | 4.723 | 4.9122 |
| VASP | r2scan+rvv10 | 600 | Au23 | 19.711 | 26 | −1131.74771 | −3.732 | 1.9219 |
| VASP | r2scan+rvv10 | 600 | Au20 | 20.573 | 36 | −981.41361 | −0.620 | 3.0716 |
| VASP | r2scan+rvv10 | 600 | Au21 | 18.482 | 36 | −1034.89512 | −1.857 | 2.8630 |
| VASP | r2scan+rvv10 | 600 | Au22 | 19.990 | 36 | −1081.04107 | −2.002 | 2.8184 |
| VASP | r2scan+rvv10 | 600 | Au23 | 18.915 | 26 | −1132.52037 | −2.577 | 3.4644 |
| VASP | r2scan+rvv10 | 600 | Au20 | 21.376 | 36 | −981.07967 | −5.733 | 2.6166 |
| VASP | r2scan+rvv10 | 600 | Au21 | 18.427 | 36 | −1035.84201 | −3.987 | 2.1215 |
| VASP | r2scan+rvv10 | 600 | Au22 | 17.760 | 36 | −1086.77244 | −2.297 | 1.1034 |
| VASP | r2scan+rvv10 | 600 | Au23 | 18.110 | 26 | −1134.50211 | −1.399 | 1.8538 |
| VASP | r2scan+rvv10 | 600 | Au20 | 17.563 | 36 | −987.51020 | 0.776 | 1.3519 |
| VASP | r2scan+rvv10 | 600 | Au21 | 21.739 | 36 | −1028.92169 | −5.572 | 3.9141 |
| VASP | r2scan+rvv10 | 600 | Au22 | 18.485 | 36 | −1085.37212 | −4.500 | 1.6682 |
| VASP | r2scan+rvv10 | 600 | Au23 | 21.647 | 26 | −1126.15081 | −3.800 | 4.9111 |
| VASP | r2scan+rvv10 | 600 | Au20 | 20.351 | 36 | −980.43871 | −0.350 | 5.5067 |
| VASP | r2scan+rvv10 | 600 | Au21 | 20.712 | 36 | −1030.48848 | −2.081 | 3.1565 |
